# A search for the first reaction for F1-1: V2Fe5Te2S8

Its self-consistent runs, the preliminary ones and those for corrections included. Energies and band edges depend on the cutoff and k-points, and different programs and functionals share no zero
| Program | Functional | Cutoff (eV) | Cell | Å³/atom | k-points | Energy (eV) | Pressure (GPa) | Largest force (eV/Å) |
| --- | --- | --- | --- | --- | --- | --- | --- | --- |
| VASP | r2scan+rvv10 (spin) | 500 | Fe6S8 | 16.269 | 4 | −158.91670 |  | 0.9313 |
| VASP | r2scan+rvv10 (spin) | 600 | Fe6S8 | 15.592 | 8 | −159.92249 | −0.213 | 0.0031 |
| VASP | r2scan+rvv10 | 500 | Fe6S8 | 15.592 | 10 | −156.68921 |  | 0.6202 |
| VASP | r2scan+rvv10 (spin) | 500 | Fe6S8 | 15.592 | 10 | −159.51996 |  | 0.0082 |
| VASP | r2scan+rvv10 (spin) | 500 | Fe6S8 | 15.592 | 10 | −160.17467 |  | 1.4764 |
| VASP | r2scan+rvv10 (spin) | 500 | Fe6S8 | 15.592 | 18 | −159.67316 |  | 0.8451 |
| VASP | r2scan+rvv10 (spin) | 500 | Fe6S8 | 17.793 | 10 | −158.78542 |  | 0.7354 |
| VASP | r2scan+rvv10 (spin) | 500 | Fe6S8 | 17.793 | 18 | −160.02282 |  | 1.1803 |
| VASP | r2scan+rvv10 (spin) | 500 | Fe6S8 | 17.793 | 10 | −160.78484 |  | 1.4932 |
| VASP | r2scan+rvv10 (spin) | 600 | Fe6S8 | 17.087 | 8 | −161.89169 | −0.050 | 0.0349 |
| VASP | r2scan+rvv10 (spin) | 600 | Fe6S8 | 17.512 | 6 | −161.05106 | −0.081 | 0.0157 |
| VASP | r2scan+rvv10 (spin) | 600 | Fe6S8 | 17.087 | 16 | −161.87799 | −0.087 | 0.0466 |
| VASP | r2scan+rvv10 (spin) | 500 | Fe6S8 | 17.087 | 10 | −158.84342 |  | 0.7031 |
| VASP | r2scan+rvv10 (spin) | 500 | Fe6S8 | 17.087 | 18 | −160.27618 |  | 0.5996 |
| VASP | r2scan+rvv10 (spin) | 500 | Fe6S8 | 17.087 | 10 | −161.47447 |  | 0.0453 |
| VASP | r2scan+rvv10 (spin) | 500 | Fe2S2 | 16.540 | 15 | −47.19116 |  | 0.0726 |
| VASP | r2scan+rvv10 | 600 | Fe2S2 | 15.735 | 20 | −47.35589 | −0.056 | 0.0219 |
| VASP | r2scan+rvv10 (spin) | 500 | Fe2S2 | 15.735 | 50 | −47.21983 |  | 0.0350 |
| VASP | r2scan+rvv10 | 500 | Fe2S2 | 15.735 | 50 | −47.21983 |  | 0.0337 |
| VASP | r2scan+rvv10 (spin) | 500 | Fe2S2 | 15.735 | 50 | −47.40445 |  | 1.5891 |
| VASP | r2scan+rvv10 (spin) | 500 | Fe4S4 | 15.735 | 30 | −94.43985 |  | 0.0347 |
| VASP | r2scan+rvv10 (spin) | 500 | Fe4S4 | 15.735 | 40 | −95.10844 |  | 1.6238 |
| VASP | r2scan+rvv10 | 500 | Fe2S2 | 15.735 | 54 | −47.21665 |  | 0.0380 |
| VASP | r2scan+rvv10 (spin) | 500 | Fe4S4 | 15.735 | 30 | −94.81575 |  | 1.5783 |
| VASP | r2scan+rvv10 (spin) | 500 | Fe4S4 | 15.735 | 45 | −95.12417 |  | 1.6124 |
| VASP | r2scan+rvv10 (spin) | 500 | Fe8S8 | 15.735 | 27 | −190.23337 |  | 1.6284 |
| VASP | r2scan+rvv10 (spin) | 500 | Fe4S4 | 15.735 | 78 | −94.49008 |  | 1.6600 |
| VASP | r2scan+rvv10 | 500 | Fe2S2 | 15.735 | 63 | −47.21607 |  | 0.0411 |
| VASP | r2scan+rvv10 (spin) | 500 | Fe4S4 | 15.735 | 82 | −94.48104 |  | 1.6890 |
| VASP | r2scan+rvv10 | 500 | Fe2S2 | 15.735 | 65 | −47.21327 |  | 0.0480 |
| VASP | r2scan+rvv10 (spin) | 500 | Fe2S2 | 17.956 | 48 | −47.05715 |  | 1.8665 |
| VASP | r2scan+rvv10 (spin) | 500 | Fe2S2 | 17.956 | 48 | −47.71382 |  | 0.4787 |
| VASP | r2scan+rvv10 (spin) | 500 | Fe4S4 | 17.956 | 30 | −94.11042 |  | 1.8939 |
| VASP | r2scan+rvv10 (spin) | 500 | Fe2S2 | 17.956 | 50 | −47.05807 |  | 1.8288 |
| VASP | r2scan+rvv10 (spin) | 600 | Fe4S4 | 18.279 | 18 | −96.54855 | 0.004 | 0.0096 |
| VASP | r2scan+rvv10 (spin) | 600 | Fe4S4 | 18.279 | 11 | −96.54821 | 0.003 | 0.0034 |
| VASP | r2scan+rvv10 (spin) | 600 | Fe8S8 | 18.603 | 12 | −193.07725 | −0.002 | 0.0049 |
| VASP | r2scan+rvv10 (spin) | 600 | Fe8S8 | 18.410 | 8 | −193.07425 | −0.035 | 0.0027 |
| VASP | r2scan+rvv10 (spin) | 600 | Fe4S4 | 19.238 | 12 | −95.10505 | 0.019 | 0.0152 |
| VASP | r2scan+rvv10 (spin) | 600 | Fe2S2 | 19.301 | 18 | −47.54560 | −0.026 | 0.0068 |
| VASP | r2scan+rvv10 (spin) | 600 | Fe4S4 | 18.279 | 33 | −96.54934 | 0.181 | 0.0046 |
| VASP | r2scan+rvv10 (spin) | 600 | Fe8S8 | 18.410 | 21 | −193.08060 | 0.380 | 0.0046 |
| VASP | r2scan+rvv10 (spin) | 600 | Fe2S2 | 19.301 | 144 | −47.54356 | 0.067 | 0.0083 |
| VASP | r2scan+rvv10 (spin) | 500 | Fe2S2 | 16.540 | 50 | −47.19962 |  | 0.1126 |
| VASP | r2scan+rvv10 (spin) | 500 | Fe2S2 | 16.540 | 50 | −47.38967 |  | 1.6910 |
| VASP | r2scan+rvv10 (spin) | 500 | Fe4S4 | 16.540 | 30 | −94.40617 |  | 0.1336 |
| VASP | r2scan+rvv10 (spin) | 500 | Fe2S2 | 16.540 | 50 | −47.20304 |  | 0.1330 |
| VASP | r2scan+rvv10 (spin) | 500 | Fe2S2 | 18.292 | 48 | −47.27648 |  | 1.1820 |
| VASP | r2scan+rvv10 (spin) | 500 | Fe2S2 | 18.292 | 48 | −47.50644 |  | 0.3012 |
| VASP | r2scan+rvv10 (spin) | 500 | Fe4S4 | 18.292 | 30 | −94.54496 |  | 1.2073 |
| VASP | r2scan+rvv10 (spin) | 500 | Fe2S2 | 18.292 | 50 | −47.27543 |  | 1.1453 |
| VASP | r2scan+rvv10 (spin) | 500 | Fe4S4 | 18.292 | 40 | −96.24207 |  | 0.0171 |
| VASP | r2scan+rvv10 (spin) | 500 | Fe2S2 | 18.292 | 54 | −47.27430 |  | 1.1670 |
| VASP | r2scan+rvv10 (spin) | 500 | Fe4S4 | 18.292 | 48 | −96.22469 |  | 0.0304 |
| VASP | r2scan+rvv10 (spin) | 500 | V3S4 | 15.619 | 18 | −87.43169 |  | 0.1229 |
| VASP | r2scan+rvv10 (spin) | 600 | V3S4 | 15.398 | 28 | −87.49429 | 0.214 | 0.0212 |
| VASP | r2scan+rvv10 | 500 | V3S4 | 15.398 | 72 | −86.66699 |  | 0.4260 |
| VASP | r2scan+rvv10 (spin) | 500 | V3S4 | 15.398 | 72 | −87.43700 |  | 0.0322 |
| VASP | r2scan+rvv10 (spin) | 500 | V3S4 | 15.398 | 72 | −87.43701 |  | 0.0338 |
| VASP | r2scan+rvv10 (spin) | 500 | V3S4 | 15.398 | 72 | −87.57552 |  | 1.1070 |
| VASP | r2scan+rvv10 (spin) | 500 | V6S8 | 15.398 | 76 | −174.94963 |  | 1.0558 |
| VASP | r2scan+rvv10 (spin) | 500 | V3S4 | 15.398 | 86 | −87.43517 |  | 0.0458 |
| VASP | r2scan+rvv10 (spin) | 500 | V6S8 | 15.398 | 39 | −175.02250 |  | 0.9478 |
| VASP | r2scan+rvv10 (spin) | 500 | V3S4 | 15.398 | 69 | −87.43676 |  | 0.0250 |
| VASP | r2scan+rvv10 (spin) | 500 | V6S8 | 15.398 | 39 | −175.12804 |  | 0.9928 |
| VASP | r2scan+rvv10 (spin) | 500 | V6S8 | 15.398 | 39 | −175.00931 |  | 0.9322 |
| VASP | r2scan+rvv10 (spin) | 500 | V3S4 | 15.398 | 72 | −87.43658 |  | 0.0267 |
| VASP | r2scan+rvv10 (spin) | 500 | V6S8 | 15.398 | 39 | −175.19979 |  | 1.0973 |
| VASP | r2scan+rvv10 (spin) | 600 | V6S8 | 16.236 | 17 | −175.80263 | −0.069 | 0.0398 |
| VASP | r2scan+rvv10 (spin) | 600 | V3S4 | 16.229 | 28 | −87.86032 | 0.015 | 0.0074 |
| VASP | r2scan+rvv10 (spin) | 600 | V6S8 | 16.236 | 64 | −175.79962 | 0.059 | 0.0532 |
| VASP | r2scan+rvv10 (spin) | 600 | V3S4 | 16.229 | 128 | −87.85828 | 0.017 | 0.0144 |
| VASP | r2scan+rvv10 (spin) | 500 | V3S4 | 16.236 | 72 | −87.49651 |  | 0.4027 |
| VASP | r2scan+rvv10 (spin) | 500 | V3S4 | 16.236 | 72 | −87.65059 |  | 0.2638 |
| VASP | r2scan+rvv10 (spin) | 500 | V6S8 | 16.236 | 61 | −175.90091 |  | 0.1601 |
| VASP | r2scan+rvv10 (spin) | 500 | V3S4 | 16.236 | 72 | −87.49583 |  | 0.4192 |
| VASP | r2scan+rvv10 (spin) | 500 | V6S8 | 16.236 | 39 | −175.70222 |  | 0.0556 |
| VASP | r2scan+rvv10 (spin) | 500 | V3S4 | 16.236 | 72 | −87.49751 |  | 0.4132 |
| VASP | r2scan+rvv10 (spin) | 500 | V6S8 | 16.236 | 61 | −175.67522 |  | 0.2681 |
| VASP | r2scan+rvv10 (spin) | 500 | V6S8 | 16.236 | 39 | −175.46253 |  | 0.2250 |
| VASP | r2scan+rvv10 (spin) | 500 | V3S4 | 16.236 | 69 | −87.45611 |  | 0.1293 |
| VASP | r2scan+rvv10 (spin) | 600 | V6S8 | 16.410 | 26 | −176.06628 | −0.019 | 0.0154 |
| VASP | r2scan+rvv10 (spin) | 600 | V6S8 | 16.410 | 61 | −176.06334 | 0.084 | 0.0100 |
| VASP | r2scan+rvv10 (spin) | 600 | V6S8 | 16.410 | 112 | −176.06371 | 0.087 | 0.0105 |
| VASP | r2scan+rvv10 (spin) | 500 | V4O6 | 10.055 | 17 | −124.83839 |  | 0.1043 |
| VASP | r2scan+rvv10 (spin) | 600 | V4O6 | 9.929 | 23 | −124.89388 | 0.063 | 0.0098 |
| VASP | r2scan+rvv10 | 500 | V4O6 | 9.929 | 40 | −122.35826 |  | 0.6751 |
| VASP | r2scan+rvv10 (spin) | 500 | V4O6 | 9.929 | 40 | −124.84101 |  | 0.0179 |
| VASP | r2scan+rvv10 (spin) | 500 | V4O6 | 9.929 | 40 | −124.65167 |  | 0.3548 |
| VASP | r2scan+rvv10 (spin) | 500 | V4O6 | 9.929 | 40 | −124.71620 |  | 0.3271 |
| VASP | r2scan+rvv10 (spin) | 500 | V4O6 | 9.929 | 40 | −124.72509 |  | 0.3461 |
| VASP | r2scan+rvv10 (spin) | 500 | V8O12 | 9.929 | 26 | −249.75419 |  | 0.2964 |
| VASP | r2scan+rvv10 (spin) | 500 | V4O6 | 9.929 | 44 | −124.84137 |  | 0.0168 |
| VASP | r2scan+rvv10 (spin) | 500 | V8O12 | 9.929 | 26 | −249.69994 |  | 0.3798 |
| VASP | r2scan+rvv10 (spin) | 500 | V8O12 | 9.929 | 26 | −249.47617 |  | 0.4846 |
| VASP | r2scan+rvv10 (spin) | 600 | V8O12 | 9.792 | 14 | −249.95290 | 0.000 | 0.0130 |
| VASP | r2scan+rvv10 (spin) | 600 | V8O12 | 9.826 | 14 | −249.88004 | 0.151 | 0.0254 |
| VASP | r2scan+rvv10 (spin) | 600 | V8O12 | 9.792 | 73 | −249.95339 | −0.002 | 0.0189 |
| VASP | r2scan+rvv10 (spin) | 600 | V8O12 | 9.826 | 73 | −249.87248 | 0.066 | 0.0405 |
| VASP | r2scan+rvv10 (spin) | 500 | Fe2S4 | 13.445 | 18 | −65.07806 |  | 0.0789 |
| VASP | r2scan+rvv10 | 600 | Fe2S4 | 13.364 | 16 | −65.21310 | −0.001 | 0.0063 |
| VASP | r2scan+rvv10 | 600 | Fe2S4 | 13.364 | 54 | −65.21592 | −0.032 | 0.0229 |
| VASP | r2scan+rvv10 (spin) | 500 | V6O10 | 10.182 | 12 | −196.06986 |  | 0.2201 |
| VASP | r2scan+rvv10 (spin) | 600 | V6O10 | 10.033 | 21 | −196.24395 | 0.038 | 0.0096 |
| VASP | r2scan+rvv10 | 500 | V6O10 | 10.033 | 31 | −192.45354 |  | 0.8273 |
| VASP | r2scan+rvv10 (spin) | 500 | V6O10 | 10.033 | 31 | −196.14934 |  | 0.0194 |
| VASP | r2scan+rvv10 (spin) | 500 | V6O10 | 10.033 | 31 | −195.53276 |  | 0.4488 |
| VASP | r2scan+rvv10 (spin) | 500 | V6O10 | 10.033 | 31 | −195.33160 |  | 0.2623 |
| VASP | r2scan+rvv10 (spin) | 500 | V6O10 | 10.033 | 31 | −195.69936 |  | 0.7804 |
| VASP | r2scan+rvv10 (spin) | 500 | V12O20 | 10.033 | 31 | −391.61152 |  | 0.6937 |
| VASP | r2scan+rvv10 (spin) | 500 | V6O10 | 10.033 | 39 | −196.15126 |  | 0.0224 |
| VASP | r2scan+rvv10 (spin) | 500 | V12O20 | 10.033 | 18 | −391.33540 |  | 0.1558 |
| VASP | r2scan+rvv10 (spin) | 600 | V12O20 | 10.060 | 10 | −392.02482 | −0.015 | 0.0286 |
| VASP | r2scan+rvv10 (spin) | 600 | V12O20 | 10.060 | 82 | −392.02475 | 0.011 | 0.0293 |
| VASP | r2scan+rvv10 (spin) | 600 | V6O10 | 10.033 | 93 | −196.24256 | 0.086 | 0.0223 |
| VASP | r2scan+rvv10 (spin) | 500 | Fe8S10 | 20.422 | 7 | −204.31222 |  | 1.2635 |
| VASP | r2scan+rvv10 (spin) | 600 | Fe8S10 | 20.537 | 8 | −205.99288 | −0.099 | 0.0217 |
| VASP | r2scan+rvv10 (spin) | 600 | Fe8S10 | 20.421 | 8 | −205.99525 | −0.011 | 0.0039 |
| VASP | r2scan+rvv10 | 500 | Fe8S10 | 20.421 | 15 | −198.58175 |  | 2.6217 |
| VASP | r2scan+rvv10 (spin) | 500 | Fe8S10 | 20.421 | 15 | −205.41716 |  | 0.0158 |
| VASP | r2scan+rvv10 (spin) | 500 | Fe8S10 | 20.421 | 15 | −208.82818 |  | 0.6551 |
| VASP | r2scan+rvv10 (spin) | 500 | Fe8S10 | 20.421 | 15 | −207.76555 |  | 0.6885 |
| VASP | r2scan+rvv10 (spin) | 500 | Fe8S10 | 20.421 | 15 | −207.32694 |  | 0.7886 |
| VASP | r2scan+rvv10 (spin) | 500 | Fe16S20 | 20.421 | 9 | −417.63861 |  | 0.6643 |
| VASP | r2scan+rvv10 (spin) | 500 | Fe16S20 | 20.421 | 9 | −414.64846 |  | 0.7975 |
| VASP | r2scan+rvv10 | 600 | Fe8S10 | 16.954 | 8 | −205.42536 | 0.077 | 0.0398 |
| VASP | r2scan+rvv10 | 600 | Fe8S10 | 16.921 | 8 | −205.42448 | −0.084 | 0.0056 |
| VASP | r2scan+rvv10 (spin) | 600 | Fe8S10 | 19.933 | 7 | −209.68754 | −0.081 | 0.0239 |
| VASP | r2scan+rvv10 (spin) | 600 | Fe8S10 | 19.933 | 12 | −209.68928 | 0.085 | 0.0242 |
| VASP | r2scan+rvv10 (spin) | 600 | Fe8S10 | 20.421 | 26 | −205.97393 | 0.236 | 0.0233 |
| VASP | r2scan+rvv10 (spin) | 500 | Fe8S10 | 20.422 | 15 | −204.30762 |  | 1.3189 |
| VASP | r2scan+rvv10 (spin) | 500 | Fe8S10 | 20.422 | 15 | −208.44736 |  | 0.9405 |
| VASP | r2scan+rvv10 (spin) | 500 | Fe8S10 | 20.422 | 15 | −206.96830 |  | 1.4971 |
| VASP | r2scan+rvv10 (spin) | 600 | Fe8S10 | 20.029 | 7 | −209.68567 | −0.054 | 0.0123 |
| VASP | r2scan+rvv10 (spin) | 600 | Fe8S10 | 19.924 | 7 | −209.68762 | −0.017 | 0.0051 |
| VASP | r2scan+rvv10 (spin) | 500 | Fe2Te4 | 21.140 | 16 | −131.23444 |  | 0.5169 |
| VASP | r2scan+rvv10 (spin) | 600 | Fe2Te4 | 20.952 | 18 | −132.02258 | −0.067 | 0.0096 |
| VASP | r2scan+rvv10 (spin) | 600 | Fe2Te4 | 23.264 | 18 | −131.69921 | −0.024 | 0.0227 |
| VASP | r2scan+rvv10 | 600 | Fe2Te4 | 20.952 | 48 | −132.01880 | −0.030 | 0.0059 |
| VASP | r2scan+rvv10 | 600 | Fe2Te4 | 20.952 | 39 | −132.01936 | −0.055 | 0.0066 |
